# A search for hops corrected by DFT for S1: Mn3Sn2SO9

Its self-consistent runs
| Program | Functional | Cutoff (eV) | Cell | Å³/atom | k-points | Energy (eV) | Pressure (GPa) | Largest force (eV/Å) |
| --- | --- | --- | --- | --- | --- | --- | --- | --- |
